# The study of a defect in HSE06 for F1-1: CsAlSnAs2

Its self-consistent runs, the preliminary ones and those for corrections included. Energies and band edges depend on the cutoff and k-points, and different programs and functionals share no zero. A gap that is reported also takes in k-points off these meshes
| Program | Functional | Cutoff (eV) | Cell | Å³/atom | k-points | Energy (eV) | Band edges on its mesh (eV) | Pressure (GPa) | Largest force (eV/Å) |
| --- | --- | --- | --- | --- | --- | --- | --- | --- | --- |
| Our DFT code | r2scan+rvv10 | 500 | Cs4Al4Sn4As8 | 30.432 | 9 | −87959.02618 | 6.9259 7.9231 | −0.066 | 0.0405 |
| Our DFT code | r2scan+rvv10 | 500 | Cs4Al4Sn4As8 | 30.378 | 14 | −87959.05332 | 6.9328 7.9698 | 0.004 | 0.0040 |
| Our DFT code | r2scan+rvv10 | 500 | Cs4Al4Sn4As8 | 30.378 | 20 | −87959.05334 | 6.9328 7.9698 | 0.004 | 0.0042 |
| Our DFT code | r2scan (the frozen core as stored) | 500 | Cs4Al4Sn4As8 | 30.378 | 9 | −87987.43513 | 6.9560 8.0264 | 0.638 | 0.0632 |
| Our DFT code | r2scan (the frozen core as stored) | 500 | Cs4Al4Sn4As8 | 30.378 | 20 | −87987.45555 | 6.9547 8.0252 | 0.634 | 0.0559 |
| Our DFT code | r2scan (the frozen core as stored) | 500 | Cs4Al4Sn4As8 | 30.378 | 20 | −87987.45555 | 6.9547 8.0252 |  |  |
| Our DFT code | hse06 (the frozen core as stored) | 500 | Cs4Al4Sn4As8 | 30.378 | 6 | −87835.63512 | 6.7907 8.1024 |  |  |
| Our DFT code | r2scan (the frozen core as stored) | 500 | Cs4Al4Sn4As8 | 30.378 | 17 | −87987.45492 | 6.9548 8.0253 | 0.633 | 0.0544 |
| VASP | r2scan | 330 | Cs4Al4Sn4As8 | 30.378 | 17 | −354.45939 |  | 0.570 | 0.0437 |
| VASP | r2scan+rvv10 | 330 | Cs4Al4Sn4As8 | 30.378 | 17 | −350.02706 |  | −0.009 | 0.0364 |
| Our DFT code | r2scan | 500 | Cs4Al4Sn4As8 | 30.378 | 9 | −87987.44643 | 6.9567 8.0293 | 0.672 | 0.0483 |
| Our DFT code | r2scan | 500 | Cs4Al4Sn4As8 | 30.378 | 20 | −87987.46680 | 6.9554 8.0282 | 0.667 | 0.0411 |
| Our DFT code | r2scan | 500 | Cs4Al4Sn4As8 | 30.378 | 9 | −87987.44643 | 6.9567 8.0293 |  |  |
| Our DFT code | r2scan | 500 | Cs4Al4Sn4As8 | 30.378 | 28 | −87987.46597 | 6.9554 8.2214 |  |  |

Its other runs
| Program | Run | Functional | Cutoff or basis | Atoms | k-mesh | Charge | Energy (eV) | Levels round the gap (eV) |
| --- | --- | --- | --- | --- | --- | --- | --- | --- |
| VASP | supercell | pbesol | 300 eV | 60 | one point |  | −259.64974 | 2.777 3.031 4.522 4.632 |
| VASP | supercell | pbesol | 300 eV | 60 | one point | +1 | −263.14092 | 2.798 2.974 4.149 4.557 |
| VASP | supercell | pbesol | 300 eV | 60 | one point | +1 | −263.29153 | 2.768 3.028 4.252 4.527 |
| VASP | supercell | pbesol | 300 eV | 60 | one point | -1 | −255.40243 | 2.975 3.637 4.476 4.564 |
| VASP | supercell | pbesol | 300 eV | 60 | one point | -1 | −255.40174 | 2.975 3.630 4.477 4.562 |
| VASP | supercell | pbesol | 300 eV | 60 | one point | -1 | −255.40282 | 2.976 3.634 4.474 4.564 |
| VASP | supercell | pbesol | 300 eV | 60 | one point | -1 | −255.40302 | 2.977 3.635 4.476 4.562 |
| VASP | supercell | pbesol | 300 eV | 60 | one point | -1 | −255.39973 | 2.978 3.627 4.473 4.564 |
| VASP | supercell | pbesol | 300 eV | 60 | one point |  | −259.20910 | 2.992 3.851 4.498 4.599; 2.745 3.003 4.019 4.515 |
| VASP | supercell | pbesol | 300 eV | 60 | one point |  | −259.20701 | 2.989 3.831 4.504 4.594; 2.745 3.000 4.000 4.521 |
| VASP | supercell | pbesol | 300 eV | 60 | one point |  | −259.20919 | 2.992 3.853 4.499 4.599; 2.745 3.003 4.021 4.516 |
| VASP | supercell | r2scan+rvv10 | 330 eV | 60 | one point |  | −1051.18792 | 3.223 3.452 5.232 5.337 |
| VASP | supercell | r2scan+rvv10 | 330 eV | 60 | one point | +1 | −1061.42203 | 3.192 3.451 4.974 5.239 |
| VASP | supercell | r2scan+rvv10 | 330 eV | 60 | one point | -1 | −1052.16011 | 3.397 4.263 5.193 5.304 |
| VASP | supercell | r2scan+rvv10 | 330 eV | 60 | one point |  | −1056.67079 | 3.411 4.404 5.220 5.328; 3.200 3.425 4.776 5.240 |
| VASP | supercell | pbesol | 300 eV | 60 | one point |  | −259.65049 | 2.776 3.032 4.521 4.631 |
| VASP | supercell | hse06 | 330 eV | 60 | one point | +1 | −285.44872 | 3.012 3.286 5.170 5.399 |
| VASP | supercell | hse06 | 330 eV | 60 | one point |  | −281.10274 | 3.005 3.281 5.390 5.512 |
| VASP | supercell | hse06 | 330 eV | 60 | one point |  | −280.61328 | 3.241 4.329 5.368 5.490; 2.981 3.257 4.926 5.394 |
| VASP | supercell | hse06 | 330 eV | 60 | one point | -1 | −276.07647 | 3.224 4.140 5.337 5.457 |
